# Thermal expansion and heat capacity: K4CrIr2O8, polymorph S6

The nominal charges in K4CrIr2O8 are K +1, Cr +4, Ir +4 and O -2.

Thermal expansion and heat capacity of polymorph S6, from harmonic phonons in the learned potential
| At 300 K | Value | Error bar | The bar covers |
| --- | --- | --- | --- |
| Volume expansion, first order (10⁻⁶/K) | 75.7 | ±49.2 | supercell, mesh and strain; the two theories |
| Volume expansion, quasi-harmonic over volume (10⁻⁶/K) | 124.8 | ±49.3 | the two theories; the fit's range |
| Grüneisen parameter, αBV/Cv | 0.92 | ±0.60 | supercell, mesh and strain; the two theories |
| Cp (J/(K mol of atoms)) | 20.49 | ±0.68 | supercell, mesh and strain; the expansion's bar |
| Vibrational entropy (J/(K mol of atoms)) | 27.34 | ±0.01 | supercell, mesh and strain |
| Static bulk modulus (GPa) | 22.5 | ±0.2 | supercell, mesh and strain |
| Bulk modulus, quasi-harmonic over volume (GPa) | 17.0 | ±0.3 | the fit's range |
| Cp (J/(g K)) | 0.426 | ±0.014 | supercell, mesh and strain; the expansion's bar |
| Debye temperature of the hot limit, from the mean square frequency (K) | 750 | not calculated | nothing |

Linear expansion of S6 at 300 K, to first order (10⁻⁶/K)
| Run | Along a | Along b | Along c | Least principal value | Middle | Greatest |
| --- | --- | --- | --- | --- | --- | --- |
| Main | 8.1 | 44.2 | 21.7 | 7.7 | 21.9 | 46.1 |
| Repeated with other settings | 8.0 | 40.7 | 23.2 | 7.7 | 23.2 | 41.9 |

Against temperature
| T (K) | Volume expansion, first order (10⁻⁶/K) | Volume expansion, quasi-harmonic over volume (10⁻⁶/K) | Cp, first order (J/(g K)) | Bulk modulus, quasi-harmonic over volume (GPa) |
| --- | --- | --- | --- | --- |
| 100 | 53.3 | 69.0 | 0.244 | 20.0 |
| 200 | 70.6 | 100.6 | 0.362 | 18.5 |
| 300 | 75.7 | 124.8 | 0.426 | 17.0 |
| 400 | 78.0 | 153.5 | 0.466 | 15.3 |
| 600 | 79.8 | 260.1 | 0.508 | 11.1 |

Sources of the error bar on the first-order volume expansion of S6, added in quadrature
| Source | Arithmetic | Change (10⁻⁶/K) |
| --- | --- | --- |
| supercell, mesh and strain | 72.85 − 75.72 | −2.87 |
| the two theories | 124.80 − 75.72 | 49.08 |

Limits and warnings
No bar covers anharmonicity beyond the quasi-harmonic level or the functional's error.
The potential has no spins, so magnetic order, its heat capacity and its coupling to the lattice are left out.
In S6 43% of the rms force at 600 K isn't harmonic, so its values at that temperature and above are rough.
For K in S6 41% of the rms force isn't harmonic at 300 K, so that element's motion is rough from there.
No separate long-range electric term is added to the phonons, so the splitting of longitudinal from transverse optical modes is missing at Γ and rough near it.
Values above room temperature assume that the phase survives. The electrons' heat capacity is left out.

Wall time and hardware
The relaxation and the phonons at rest, under strain and at each volume, with their tests, in the learned potential, for S6 (30 atoms in the cell): 194 s on one H100 and 20 CPU cores, both shared with up to five other calculations.


The route over volume fits a parabola to the phonons' free energy and entropy. On the same volumes, other polynomials give:
| T (K) | Fit | Volume expansion (10⁻⁶/K) | Bulk modulus (GPa) |
| --- | --- | --- | --- |
| 600 | Parabola, as above | 260.1 | 11.1 |
| 600 | Cubic | 157.5 | 17.0 |
| 600 | Quartic | 113.6 | 23.1 |
So these quasi-harmonic values hang on the fit's order, which no bar covers. The higher orders also follow the noise more, so they
  don't replace the parabola's.